# Phonons of Tl3Bi in DFT: Tl4Bi3Sb13

Calculated with VASP (r²SCAN+rVV10) and phonopy.

## The displacements

| Run | Atom | Displacement (Å) | Energy above the undisplaced cell (meV) | Restoring force over displacement (eV/Å²) | Electronic steps |
| --- | --- | --- | --- | --- | --- |
| 1 | Tl 1 | −0.0179 −0.0089 0.0000 | 0.36 | 1.789 | 11 |
| 2 | Tl 1 | 0.0000 0.0179 0.0089 | 0.34 | 1.658 | 11 |
| 3 | Tl 1 | −0.0089 0.0000 −0.0179 | 0.35 | 1.715 | 11 |
| 4 | Bi 28 | −0.0179 −0.0089 0.0000 | 0.35 | 1.796 | 11 |
| 5 | Tl 1 | 0.0179 0.0089 0.0000 | 0.37 | 1.807 | 11 |
| 6 | Tl 1 | 0.0000 −0.0179 −0.0089 | 0.34 | 1.667 | 11 |
| 7 | Tl 1 | 0.0089 0.0000 0.0179 | 0.35 | 1.723 | 11 |
| 8 | Bi 28 | 0.0179 0.0089 0.0000 | 0.37 | 1.810 | 11 |

## The run that the report quotes

```
DAV:   5    -0.194222379471E+04   -0.11276E-02   -0.23739E-03 13288   0.201E-01    0.397E-02
DAV:   6    -0.194222385819E+04   -0.63478E-04   -0.15707E-04 13216   0.150E-01    0.150E-02
DAV:   7    -0.194222387886E+04   -0.20668E-04   -0.59601E-05 12368   0.509E-02    0.876E-03
DAV:   8    -0.194222389160E+04   -0.12748E-04   -0.52349E-06  8344   0.423E-02    0.344E-03
DAV:   9    -0.194222390008E+04   -0.84741E-05   -0.30609E-06  6120   0.160E-02    0.646E-04
DAV:  10    -0.194222389898E+04    0.10999E-05   -0.92731E-07  5112   0.110E-02    0.838E-04
DAV:  11    -0.194222389838E+04    0.59367E-06   -0.66212E-07  5040   0.612E-03
   1 F= -.19422239E+04 E0= -.19421656E+04  d E =-.116694E+00
```

```
  FREE ENERGIE OF THE ION-ELECTRON SYSTEM (eV)
  ---------------------------------------------------
  free  energy   TOTEN  =     -1942.22389838 eV

  energy  without entropy=    -1942.10720457  energy(sigma->0) =    -1942.16555148
 POSITION                                       TOTAL-FORCE (eV/Angst)
 -----------------------------------------------------------------------------------
    -12.37557      0.00894     -4.95738        -0.033012     -0.014772      0.000308
     -7.43608      0.00000     -4.95738         0.001106     -0.000297      0.000386
     -2.47869      0.00000     -4.95738        -0.000154      0.000683      0.000301
    -12.39346      4.95738     -4.95738        -0.000846      0.000751      0.000310
     -7.43608      4.95738     -4.95738         0.001267     -0.000274      0.000107
     -7.43608      0.00000      0.00000        -0.000329     -0.000179     -0.000260
     -2.47869      0.00000     -0.00000         0.001180      0.000099     -0.000323
     -2.47869      4.95738     -0.00000         0.000518     -0.000284     -0.000231
     -7.43608      4.95738      0.00000         0.000191      0.000554     -0.000627
     -9.91477     -2.47869     -4.95738         0.001375     -0.003909      0.000273
     -4.95738      7.43608      0.00000        -0.000326      0.000322     -0.000091
     -9.91477      2.47869     -0.00000         0.000194     -0.000012     -0.000034
     -9.91477      2.47869     -4.95738         0.007988      0.008456      0.000306
     -4.95738      2.47869     -4.95738         0.007573      0.008150      0.000135
     -4.95738     -2.47869      0.00000        -0.000108     -0.000277     -0.000018
     -4.95738      7.43608     -4.95738         0.001420     -0.003224     -0.000263
     -9.91477     -2.47869     -0.00000         0.000290     -0.000552      0.000128
     -4.95738      2.47869      0.00000         0.000010      0.000138     -0.000303
     -9.91477     -0.00000     -7.43608         0.004502     -0.000631     -0.006045
     -4.95738     -0.00000     -7.43608         0.000200      0.000398     -0.000566
     -9.91477      4.95738     -2.47869        -0.000019      0.000220      0.000002
     -4.95738      4.95738      2.47869         0.000188      0.000297      0.000115
      0.00000      4.95738      2.47869         0.004608     -0.000783      0.006230
     -4.95738     -0.00000     -2.47869         0.000294      0.000442     -0.000413
     -9.91477      4.95738      2.47869        -0.000276     -0.000067      0.000704
     -9.91477     -0.00000     -2.47869         0.004596     -0.000725      0.006124
     -4.95738      4.95738     -2.47869         0.004449     -0.000981     -0.006181
    -12.39346     -2.47869     -7.43608        -0.002234      0.000901      0.001450
     -7.43608      7.43608     -2.47869        -0.000770      0.000499      0.000276
    -12.39346      2.47869     -2.47869        -0.001610      0.001562      0.002846
     -7.43608      2.47869      2.47869        -0.001155      0.001081     -0.001426
     -7.43608      2.47869     -7.43608        -0.000434      0.000465     -0.000537
     -7.43608     -2.47869     -2.47869         0.000129     -0.000550     -0.000101
     -2.47869      7.43608      2.47869         0.000425      0.000645      0.000774
     -2.47869      2.47869     -2.47869        -0.000647      0.002284     -0.003078
     -7.43608      2.47869     -2.47869        -0.000584     -0.000429     -0.000279
 -----------------------------------------------------------------------------------
    total drift:                                0.000260      0.000106     -0.000000
```

## Frequencies at the wave vectors that the supercell holds, in THz

(0.333, 0.333, 0.333): 0.74 0.74 0.85 1.08 1.08 1.15 1.15 1.44 1.88 2.04 2.04 2.16

(0.222, −0.444, −0.111): 0.77 0.92 0.97 1.07 1.10 1.31 1.60 1.65 1.70 1.79 1.91 1.99

Further known sources of error: the mesh of k-points or wave vectors.
